# Local structure and the atoms' vibrations: Li2Pb3XeO9, polymorph S667

The nominal charges in Li2Pb3XeO9 are Li +1, Pb +4, Xe +4 and O -2.

Local structure and the atoms' vibrations of polymorph S667: near contacts, from the learned potential's harmonic phonons
| Pair | Contacts in the primitive cell | Mean length (Å) | Static variance (Å²) | Thermal σ² at 20 K (Å²) | At 300 K | Range of lengths (Å) | Range of σ² at 300 K |
| --- | --- | --- | --- | --- | --- | --- | --- |
| Li–O from 1.93 Å | 18 | 2.065 | 0.0077 | 0.0105 | 0.0190 | 1.931 to 2.199 | 0.0099 to 0.0322 |
| Li–O from 2.50 Å | 2 | 2.501 | 0.0000 | 0.0158 | 0.0425 | 2.495 to 2.507 | 0.0424 to 0.0426 |
| O–O | 4 | 1.207 | 0.0000 | 0.0013 | 0.0013 | 1.207 to 1.207 | 0.0013 to 0.0013 |
| Xe–O | 21 | 4.164 | 0.1551 | 0.0220 | 0.2102 | 3.621 to 4.788 | 0.0894 to 0.5554 |
| Pb–O | 26 | 2.218 | 0.0105 | 0.0029 | 0.0053 | 2.098 to 2.449 | 0.0031 to 0.0127 |
| Xe–Xe from 4.29 Å | 3 | 4.412 | 0.0092 | 0.0146 | 0.1761 | 4.295 to 4.530 | 0.1249 to 0.2254 |
| Xe–Xe from 5.44 Å | 2 | 5.438 | 0.0000 | 0.0319 | 0.4349 | 5.438 to 5.438 | 0.2138 to 0.6559 |
| Pb–Xe | 5 | 4.179 | 0.0111 | 0.0082 | 0.0930 | 3.990 to 4.304 | 0.0689 to 0.1219 |

The atoms' vibrations in S667, where β is the reduced partition function ratio for a nominal isotope one unit heavier than the element's mean mass
| Element | Kinetic energy at 300 K (meV) | Mean force constant (N/m) | 1000 ln β per mass unit at 300 K | At 600 K |
| --- | --- | --- | --- | --- |
| Li | 50.15 | 67 | 55.42 | 14.59 |
| O | 53.18 | 263 | 32.77 | 10.30 |
| Xe | 38.84 | 6 | 0.02 | 0.00 |
| Pb | 40.14 | 233 | 0.25 | 0.07 |

Limits and warnings
The motion is harmonic, so the peaks are symmetric. These values have no error bar of their own. In a shaken cell the potential's harmonic forces are 0.97 times r²SCAN+rVV10's (with 4 of the cell's spins up and 4 down, and no U), and σ² goes as the inverse square root of that ratio when cold and as its inverse when hot.
For these phonons DFT's structure of S667 was relaxed afresh in the learned potential, which changed it by 7.1% in volume and up to 1.15 Å in an atom's place. The phonons are those of the result, which can differ from the search's structure too.
With the force constants interpolated between the supercell's own wave vectors, S667 has imaginary modes down to 0.11i THz, which are left out of any sum that meets them. At q = (2/21, 1/21, −1/21) in the conventional cell's reciprocal axes, interpolation gives 0.11i THz, and a supercell that holds that wave vector gives 0.13 THz. So that mode is an artefact of the interpolation.
The potential has no spins, so magnetic order, its heat capacity and its coupling to the lattice are left out.
In S667 78% of the rms force at 100 K isn't harmonic, so its values at that temperature and above are rough.
No separate long-range electric term is added to the phonons, so the splitting of longitudinal from transverse optical modes is missing at Γ and rough near it.
The Xe–O shell has no clear end, as the next distance after 4.788 Å is 4.981 Å.
A shell ends at the widest gap in its distances that begins within 1.35 times the shortest. For loose contacts a small change of structure can move that end far, so their counts and means can't be compared between polymorphs. The Xe–O contacts stop at 4.788 Å, and the next is at 4.981 Å. The Xe–Xe contacts stop at 5.438 Å, and the next is at 6.548 Å. The Pb–Xe contacts stop at 4.304 Å, and the next is at 4.736 Å.

Wall time and hardware
The phonons, the pair distributions and the neutron spectra together, in the learned potential, for S667 (30 atoms in the cell): 59 s on one H100 and 20 CPU cores, both shared with up to five other calculations.
